# Piezoelectricity, polarisation and second harmonics: LiGaPdI4, polymorph S1

The nominal charges in LiGaPdI4 are Li +1, Ga +1, Pd +2 and I -1.

## Strained cells

The point group 422 has no inversion centre, so a strain can polarise the crystal. The relaxed cell was strained in each of the six ways, in both senses, with the atoms held at their fractional places. Each cell gave its polarisation as a Berry phase, its stress and its forces, in r²SCAN+rVV10 in our DFT code, on a mesh of 4×4×3 k-points. Shears are engineering strains, and a positive stress is a tension. The phases are along the cell's three vectors, in cycles, and only their changes mean anything. For each cell our DFT code printed the axis, the mesh, and the electronic, ionic and total phases, and returned the stress in GPa, as xx, yy, zz, yz, xz and xy, and the forces in eV/Å:

```
strain xx +1%
b1 4×4×3 -0.00000000 191.00000000 191.00000000
b2 4×4×3 -0.00000000 191.00000000 191.00000000
b3 4×4×3 0.00000000 196.00000000 196.00000000
stress 0.7093 0.2234 0.3067 0.0000 0.0000 0.0000
Li1 0.00000 -0.00104 0.00000
Li2 -0.00020 0.00000 0.00000
Li3 0.00020 0.00000 0.00000
Li4 0.00000 0.00104 0.00000
Ga1 -0.03654 0.00000 0.00000
Ga2 0.03654 0.00000 0.00000
Ga3 0.00000 0.06417 0.00000
Ga4 0.00000 -0.06417 0.00000
Pd1 -0.08346 -0.01130 0.01081
Pd2 -0.08346 0.01130 -0.01081
Pd3 0.08346 -0.01130 -0.01081
Pd4 0.08346 0.01130 0.01081
I1 -0.08232 0.04856 -0.00681
I2 0.08232 -0.04856 -0.00681
I3 -0.06298 -0.03415 -0.00552
I4 0.06298 0.03415 -0.00552
I5 -0.08023 -0.02438 -0.03971
I6 -0.02296 0.02268 -0.00799
I7 0.08023 0.02438 -0.03971
I8 0.02296 -0.02268 -0.00799
I9 0.06298 -0.03415 0.00552
I10 -0.06298 0.03415 0.00552
I11 0.08232 0.04856 0.00681
I12 -0.08232 -0.04856 0.00681
I13 0.08023 -0.02438 0.03971
I14 0.02296 0.02268 0.00799
I15 -0.02296 -0.02268 0.00799
I16 -0.08023 0.02438 0.03971

strain xx -1%
b1 4×4×3 0.00000000 191.00000000 191.00000000
b2 4×4×3 -0.00000000 191.00000000 191.00000000
b3 4×4×3 -0.00000000 196.00000000 196.00000000
stress -0.7705 -0.2427 -0.3271 0.0000 0.0000 0.0000
Li1 0.00000 0.00080 0.00000
Li2 -0.00095 0.00000 0.00000
Li3 0.00095 0.00000 0.00000
Li4 0.00000 -0.00080 0.00000
Ga1 0.04307 0.00000 0.00000
Ga2 -0.04307 0.00000 0.00000
Ga3 0.00000 -0.07196 0.00000
Ga4 0.00000 0.07196 0.00000
Pd1 0.09020 0.01246 -0.01305
Pd2 0.09020 -0.01246 0.01305
Pd3 -0.09020 0.01246 0.01305
Pd4 -0.09020 -0.01246 -0.01305
I1 0.08775 -0.05326 0.00572
I2 -0.08775 0.05326 0.00572
I3 0.06617 0.03621 0.00449
I4 -0.06617 -0.03621 0.00449
I5 0.08631 0.02798 0.04278
I6 0.02516 -0.02398 0.01013
I7 -0.08631 -0.02798 0.04278
I8 -0.02516 0.02398 0.01013
I9 -0.06617 0.03621 -0.00449
I10 0.06617 -0.03621 -0.00449
I11 -0.08775 -0.05326 -0.00572
I12 0.08775 0.05326 -0.00572
I13 -0.08631 0.02798 -0.04278
I14 -0.02516 -0.02398 -0.01013
I15 0.02516 0.02398 -0.01013
I16 0.08631 -0.02798 -0.04278

strain yy +1%
b1 4×4×3 0.00000000 191.00000000 191.00000000
b2 4×4×3 0.00000000 191.00000000 191.00000000
b3 4×4×3 -0.00000000 196.00000000 196.00000000
stress 0.2234 0.7093 0.3067 0.0000 0.0000 0.0000
Li1 0.00000 -0.00020 0.00000
Li2 -0.00104 0.00000 0.00000
Li3 0.00104 0.00000 0.00000
Li4 0.00000 0.00020 0.00000
Ga1 0.06417 0.00000 0.00000
Ga2 -0.06417 0.00000 0.00000
Ga3 0.00000 -0.03654 0.00000
Ga4 0.00000 0.03654 0.00000
Pd1 0.01130 0.08346 -0.01081
Pd2 0.01130 -0.08346 0.01081
Pd3 -0.01130 0.08346 0.01081
Pd4 -0.01130 -0.08346 -0.01081
I1 -0.03415 0.06298 -0.00552
I2 0.03415 -0.06298 -0.00552
I3 -0.04856 -0.08232 -0.00681
I4 0.04856 0.08232 -0.00681
I5 -0.02268 -0.02296 -0.00799
I6 -0.02438 0.08023 -0.03971
I7 0.02268 0.02296 -0.00799
I8 0.02438 -0.08023 -0.03971
I9 0.04856 -0.08232 0.00681
I10 -0.04856 0.08232 0.00681
I11 0.03415 0.06298 0.00552
I12 -0.03415 -0.06298 0.00552
I13 0.02268 -0.02296 0.00799
I14 0.02438 0.08023 0.03971
I15 -0.02438 -0.08023 0.03971
I16 -0.02268 0.02296 0.00799

strain yy -1%
b1 4×4×3 0.00000000 191.00000000 191.00000000
b2 4×4×3 0.00000000 191.00000000 191.00000000
b3 4×4×3 0.00000000 196.00000000 196.00000000
stress -0.2427 -0.7705 -0.3271 0.0000 0.0000 0.0000
Li1 0.00000 -0.00095 0.00000
Li2 0.00080 0.00000 0.00000
Li3 -0.00080 0.00000 0.00000
Li4 0.00000 0.00095 0.00000
Ga1 -0.07196 0.00000 0.00000
Ga2 0.07196 0.00000 0.00000
Ga3 0.00000 0.04307 0.00000
Ga4 0.00000 -0.04307 0.00000
Pd1 -0.01246 -0.09020 0.01305
Pd2 -0.01246 0.09020 -0.01305
Pd3 0.01246 -0.09020 -0.01305
Pd4 0.01246 0.09020 0.01305
I1 0.03621 -0.06617 0.00449
I2 -0.03621 0.06617 0.00449
I3 0.05326 0.08775 0.00572
I4 -0.05326 -0.08775 0.00572
I5 0.02398 0.02516 0.01013
I6 0.02798 -0.08631 0.04278
I7 -0.02398 -0.02516 0.01013
I8 -0.02798 0.08631 0.04278
I9 -0.05326 0.08775 -0.00572
I10 0.05326 -0.08775 -0.00572
I11 -0.03621 -0.06617 -0.00449
I12 0.03621 0.06617 -0.00449
I13 -0.02398 0.02516 -0.01013
I14 -0.02798 -0.08631 -0.04278
I15 0.02798 0.08631 -0.04278
I16 0.02398 -0.02516 -0.01013

strain zz +1%
b1 4×4×3 0.00000000 191.00000000 191.00000000
b2 4×4×3 0.00000000 191.00000000 191.00000000
b3 4×4×3 0.00000000 196.00000000 196.00000000
stress 0.3055 0.3055 0.4846 0.0000 0.0000 0.0000
Li1 0.00000 0.00263 0.00000
Li2 0.00263 0.00000 0.00000
Li3 -0.00263 0.00000 0.00000
Li4 0.00000 -0.00263 0.00000
Ga1 -0.08191 0.00000 0.00000
Ga2 0.08191 0.00000 0.00000
Ga3 0.00000 -0.08191 0.00000
Ga4 0.00000 0.08191 0.00000
Pd1 -0.03357 0.03357 0.00000
Pd2 -0.03357 -0.03357 0.00000
Pd3 0.03357 0.03357 0.00000
Pd4 0.03357 -0.03357 0.00000
I1 -0.00655 0.01303 -0.00866
I2 0.00655 -0.01303 -0.00866
I3 -0.01303 -0.00655 -0.00866
I4 0.01303 0.00655 -0.00866
I5 -0.06476 -0.01674 -0.03875
I6 -0.01674 0.06476 -0.03875
I7 0.06476 0.01674 -0.03875
I8 0.01674 -0.06476 -0.03875
I9 0.01303 -0.00655 0.00866
I10 -0.01303 0.00655 0.00866
I11 0.00655 0.01303 0.00866
I12 -0.00655 -0.01303 0.00866
I13 0.06476 -0.01674 0.03875
I14 0.01674 0.06476 0.03875
I15 -0.01674 -0.06476 0.03875
I16 -0.06476 0.01674 0.03875

strain zz -1%
b1 4×4×3 0.00000000 191.00000000 191.00000000
b2 4×4×3 0.00000000 191.00000000 191.00000000
b3 4×4×3 -0.00000000 196.00000000 196.00000000
stress -0.3282 -0.3282 -0.5302 0.0000 0.0000 0.0000
Li1 0.00000 -0.00320 0.00000
Li2 -0.00320 0.00000 0.00000
Li3 0.00320 0.00000 0.00000
Li4 0.00000 0.00320 0.00000
Ga1 0.08532 0.00000 0.00000
Ga2 -0.08532 0.00000 0.00000
Ga3 0.00000 0.08532 0.00000
Ga4 0.00000 -0.08532 0.00000
Pd1 0.03680 -0.03680 0.00000
Pd2 0.03680 0.03680 0.00000
Pd3 -0.03680 -0.03680 0.00000
Pd4 -0.03680 0.03680 0.00000
I1 0.00755 -0.01423 0.00947
I2 -0.00755 0.01423 0.00947
I3 0.01423 0.00755 0.00947
I4 -0.01423 -0.00755 0.00947
I5 0.06771 0.01812 0.04429
I6 0.01812 -0.06771 0.04429
I7 -0.06771 -0.01812 0.04429
I8 -0.01812 0.06771 0.04429
I9 -0.01423 0.00755 -0.00947
I10 0.01423 -0.00755 -0.00947
I11 -0.00755 -0.01423 -0.00947
I12 0.00755 0.01423 -0.00947
I13 -0.06771 0.01812 -0.04429
I14 -0.01812 -0.06771 -0.04429
I15 0.01812 0.06771 -0.04429
I16 0.06771 -0.01812 -0.04429

strain yz +2%
b1 4×4×3 0.00321991 191.00000000 191.00321991
b2 4×4×3 -0.00000000 191.00000000 191.00000000
b3 4×4×3 0.00000000 196.00000000 196.00000000
stress -0.0094 -0.0212 -0.0202 0.5279 0.0000 0.0000
Li1 0.00192 -0.00063 0.00613
Li2 0.00014 0.00000 0.00000
Li3 0.00049 0.00000 0.00000
Li4 0.00192 0.00063 -0.00613
Ga1 0.03535 0.00000 0.00000
Ga2 0.03528 0.00000 0.00000
Ga3 -0.00747 0.01209 -0.11495
Ga4 -0.00747 -0.01209 0.11495
Pd1 -0.01741 -0.01203 0.04915
Pd2 -0.01741 0.01203 -0.04915
Pd3 -0.01453 -0.00941 0.04683
Pd4 -0.01453 0.00941 -0.04683
I1 0.00080 -0.01097 0.03561
I2 -0.00058 -0.01097 -0.03667
I3 0.00188 -0.01573 -0.02836
I4 0.00040 -0.01507 0.02773
I5 -0.03430 -0.02346 -0.02518
I6 0.03705 -0.08137 0.07783
I7 -0.03616 -0.02460 0.02841
I8 0.03275 -0.06415 -0.07126
I9 0.00040 0.01507 -0.02773
I10 0.00188 0.01573 0.02836
I11 -0.00058 0.01097 0.03667
I12 0.00080 0.01097 -0.03561
I13 -0.03616 0.02460 -0.02841
I14 0.03275 0.06415 0.07126
I15 0.03705 0.08137 -0.07783
I16 -0.03430 0.02346 0.02518

strain yz -2%
b1 4×4×3 -0.00321989 191.00000000 190.99678011
b2 4×4×3 0.00000000 191.00000000 191.00000000
b3 4×4×3 -0.00000000 196.00000000 196.00000000
stress -0.0094 -0.0212 -0.0202 -0.5279 0.0000 0.0000
Li1 -0.00192 -0.00063 -0.00613
Li2 -0.00049 0.00000 0.00000
Li3 -0.00014 0.00000 0.00000
Li4 -0.00192 0.00063 0.00613
Ga1 -0.03528 0.00000 0.00000
Ga2 -0.03535 0.00000 0.00000
Ga3 0.00747 0.01209 0.11495
Ga4 0.00747 -0.01209 -0.11495
Pd1 0.01453 -0.00941 -0.04683
Pd2 0.01453 0.00941 0.04683
Pd3 0.01741 -0.01203 -0.04915
Pd4 0.01741 0.01203 0.04915
I1 0.00058 0.01097 -0.03667
I2 -0.00080 0.01097 0.03561
I3 -0.00040 0.01507 0.02773
I4 -0.00188 0.01573 -0.02836
I5 0.03616 0.02460 0.02841
I6 -0.03275 0.06415 -0.07126
I7 0.03430 0.02346 -0.02518
I8 -0.03705 0.08137 0.07783
I9 -0.00188 -0.01573 0.02836
I10 -0.00040 -0.01507 -0.02773
I11 -0.00080 -0.01097 -0.03561
I12 0.00058 -0.01097 0.03667
I13 0.03430 -0.02346 0.02518
I14 -0.03705 -0.08137 -0.07783
I15 -0.03275 -0.06415 0.07126
I16 0.03616 -0.02460 -0.02841

strain xz +2%
b1 4×4×3 -0.00000000 191.00000000 191.00000000
b2 4×4×3 -0.00321986 191.00000000 190.99678014
b3 4×4×3 0.00000000 196.00000000 196.00000000
stress -0.0212 -0.0094 -0.0202 0.0000 0.5279 0.0000
Li1 0.00000 -0.00049 0.00000
Li2 -0.00063 -0.00192 0.00613
Li3 0.00063 -0.00192 -0.00613
Li4 0.00000 -0.00014 0.00000
Ga1 0.01209 0.00747 -0.11495
Ga2 -0.01209 0.00747 0.11495
Ga3 0.00000 -0.03528 0.00000
Ga4 0.00000 -0.03535 0.00000
Pd1 0.01203 0.01741 -0.04915
Pd2 0.00941 0.01453 -0.04683
Pd3 -0.01203 0.01741 0.04915
Pd4 -0.00941 0.01453 0.04683
I1 -0.01573 -0.00189 -0.02836
I2 -0.01507 -0.00040 0.02773
I3 -0.01097 0.00058 -0.03667
I4 -0.01097 -0.00080 0.03561
I5 -0.06415 -0.03275 -0.07126
I6 -0.02346 0.03430 -0.02518
I7 -0.08137 -0.03705 0.07783
I8 -0.02460 0.03616 0.02841
I9 0.01097 0.00058 0.03667
I10 0.01097 -0.00080 -0.03561
I11 0.01573 -0.00189 0.02836
I12 0.01507 -0.00040 -0.02773
I13 0.06415 -0.03275 0.07126
I14 0.02346 0.03430 0.02518
I15 0.02460 0.03616 -0.02841
I16 0.08137 -0.03705 -0.07783

strain xz -2%
b1 4×4×3 0.00000000 191.00000000 191.00000000
b2 4×4×3 0.00321995 191.00000000 191.00321995
b3 4×4×3 0.00000000 196.00000000 196.00000000
stress -0.0212 -0.0094 -0.0202 0.0000 -0.5279 0.0000
Li1 0.00000 0.00014 0.00000
Li2 -0.00063 0.00192 -0.00613
Li3 0.00063 0.00192 0.00613
Li4 0.00000 0.00049 0.00000
Ga1 0.01209 -0.00747 0.11495
Ga2 -0.01209 -0.00747 -0.11495
Ga3 0.00000 0.03535 0.00000
Ga4 0.00000 0.03528 0.00000
Pd1 0.00941 -0.01453 0.04683
Pd2 0.01203 -0.01741 0.04915
Pd3 -0.00941 -0.01453 -0.04683
Pd4 -0.01203 -0.01741 -0.04915
I1 0.01507 0.00040 0.02773
I2 0.01573 0.00188 -0.02836
I3 0.01097 0.00080 0.03561
I4 0.01097 -0.00058 -0.03667
I5 0.08137 0.03705 0.07783
I6 0.02460 -0.03616 0.02841
I7 0.06415 0.03275 -0.07126
I8 0.02346 -0.03430 -0.02518
I9 -0.01097 0.00080 -0.03561
I10 -0.01097 -0.00058 0.03667
I11 -0.01507 0.00040 -0.02773
I12 -0.01573 0.00188 0.02836
I13 -0.08137 0.03705 -0.07783
I14 -0.02460 -0.03616 -0.02841
I15 -0.02346 -0.03430 0.02518
I16 -0.06415 0.03275 0.07126

strain xy +2%
b1 4×4×3 0.00000000 191.00000000 191.00000000
b2 4×4×3 -0.00000000 191.00000000 191.00000000
b3 4×4×3 -0.00000000 196.00000000 196.00000000
stress -0.0226 -0.0226 -0.0107 0.0000 0.0000 0.5138
Li1 0.00175 -0.00031 0.00522
Li2 -0.00031 0.00175 -0.00522
Li3 0.00031 -0.00175 -0.00522
Li4 -0.00175 0.00031 0.00522
Ga1 -0.01015 0.14484 0.02143
Ga2 0.01015 -0.14484 0.02143
Ga3 0.14484 -0.01015 -0.02143
Ga4 -0.14484 0.01015 -0.02143
Pd1 -0.00949 0.00949 0.00000
Pd2 0.01178 0.01178 0.00000
Pd3 -0.01178 -0.01178 0.00000
Pd4 0.00949 -0.00949 0.00000
I1 0.12170 -0.09330 -0.00650
I2 -0.12170 0.09330 -0.00650
I3 -0.08071 -0.11108 0.00596
I4 0.08071 0.11108 0.00596
I5 -0.04935 -0.03288 -0.04022
I6 0.03654 -0.05256 0.04327
I7 0.04935 0.03288 -0.04022
I8 -0.03654 0.05256 0.04327
I9 -0.09330 0.12170 0.00650
I10 0.09330 -0.12170 0.00650
I11 0.11108 0.08071 -0.00596
I12 -0.11108 -0.08071 -0.00596
I13 -0.05256 0.03654 -0.04327
I14 0.03288 0.04935 0.04022
I15 -0.03288 -0.04935 0.04022
I16 0.05256 -0.03654 -0.04327

strain xy -2%
b1 4×4×3 0.00000000 191.00000000 191.00000000
b2 4×4×3 -0.00000000 191.00000000 191.00000000
b3 4×4×3 0.00000000 196.00000000 196.00000000
stress -0.0226 -0.0226 -0.0107 0.0000 0.0000 -0.5138
Li1 -0.00175 -0.00031 -0.00522
Li2 -0.00031 -0.00175 0.00522
Li3 0.00031 0.00175 0.00522
Li4 0.00175 0.00031 -0.00522
Ga1 -0.01015 -0.14484 -0.02143
Ga2 0.01015 0.14484 -0.02143
Ga3 -0.14484 -0.01015 0.02143
Ga4 0.14484 0.01015 0.02143
Pd1 0.01178 -0.01178 0.00000
Pd2 -0.00949 -0.00949 0.00000
Pd3 0.00949 0.00949 0.00000
Pd4 -0.01178 0.01178 0.00000
I1 -0.11108 0.08071 0.00596
I2 0.11108 -0.08071 0.00596
I3 0.09330 0.12169 -0.00650
I4 -0.09330 -0.12169 -0.00650
I5 0.05256 0.03654 0.04327
I6 -0.03288 0.04935 -0.04022
I7 -0.05256 -0.03654 0.04327
I8 0.03288 -0.04935 -0.04022
I9 0.08071 -0.11108 -0.00596
I10 -0.08071 0.11108 -0.00596
I11 -0.12169 -0.09330 0.00650
I12 0.12169 0.09330 0.00650
I13 0.04935 -0.03288 0.04022
I14 -0.03654 -0.05256 -0.04327
I15 0.03654 0.05256 -0.04327
I16 -0.04935 0.03288 0.04022
```

A change of one cycle is a polarisation of one electron's charge times that vector over the volume. For the strain xz the phases change by 0.00000, -0.00644, 0.00000 over 4%. Multiplying by the unstrained vectors, dividing by 849.12 Å³ and by the strain, and taking 1 e/Å² as 16.022 C/m² gives 0.000, -0.026, 0.000 C/m² along x, y and z. Here and below a 3×6 matrix has the polarisation along x, y and z as rows and the strains xx, yy, zz, yz, xz and xy as columns. With the atoms held, and averaged over the symmetry, the piezoelectric tensor e in C/m² is:

```
 0.000   0.000   0.000   0.026   0.000   0.000
 0.000   0.000   0.000   0.000  -0.026   0.000
 0.000   0.000   0.000   0.000   0.000   0.000
```

Real atoms don't stay put. The strain's forces on them, Λ, shift them by Φ⁻¹Λ, where Φ is the force constants, and the Born charges turn those shifts into a polarisation. The shifts, in Å for a strain of 1, are the following for one atom of each site, along x, y and z:

| Site | xx | yy | zz | yz | xz | xy |
| --- | --- | --- | --- | --- | --- | --- |
| Li1 | 0.00 0.10 0.00 | 0.00 1.37 0.00 | 0.00 1.06 0.00 | 0.13 0.00 1.07 | 0.00 0.14 0.00 | 0.92 0.00 -0.63 |
| Ga1 | -1.05 0.00 0.00 | -0.01 0.00 0.00 | -1.58 0.00 0.00 | -0.35 0.00 0.00 | 0.00 -0.54 -2.65 | 0.00 -1.06 -0.21 |
| Pd1 | -0.88 -0.28 0.42 | 0.28 0.88 -0.42 | 0.59 -0.59 0.00 | -0.31 -0.46 -0.33 | 0.46 0.31 0.33 | -0.17 0.17 0.00 |
| I1 | -1.41 0.50 0.21 | -0.09 2.23 0.07 | -0.45 1.05 -0.60 | 0.31 -0.27 1.39 | -0.17 0.11 -1.03 | 2.11 -0.61 0.38 |
| I5 | -0.83 -0.48 0.47 | -0.60 -0.36 -0.11 | -0.86 1.09 -1.13 | -0.35 -0.21 -0.15 | -0.24 -0.38 -0.74 | -0.28 -0.60 -0.15 |

They add this to e, in C/m²:

```
 0.000   0.000   0.000   0.016   0.000   0.000
 0.000   0.000   0.000   0.000  -0.016   0.000
 0.000   0.000   0.000   0.000   0.000   0.000
```

So the whole tensor is:

```
 0.000   0.000   0.000   0.041   0.000   0.000
 0.000   0.000   0.000   0.000  -0.041   0.000
 0.000   0.000   0.000   0.000   0.000   0.000
```

Its largest entry has a size of 0.04 ± 0.01 C/m². None of the tests changes it in these digits.

The same shifts lower the elastic constants by ΛᵀΦ⁻¹Λ/V, from a mean of 66.2 GPa for C₁₁, C₂₂ and C₃₃ with the atoms held to 34.2. At zero field, in GPa, they are:

```
37.6   6.9  16.0   0.0   0.0   0.0
 6.9  37.6  16.0   0.0   0.0   0.0
16.0  16.0  27.4   0.0   0.0   0.0
 0.0   0.0   0.0  14.0   0.0   0.0
 0.0   0.0   0.0   0.0  14.0   0.0
 0.0   0.0   0.0   0.0   0.0   6.1
```

The response to a stress is d = e C⁻¹, in pC/N:

```
 0.00   0.00   0.00   2.96   0.00   0.00
 0.00   0.00   0.00   0.00  -2.96   0.00
 0.00   0.00   0.00   0.00   0.00   0.00
```

Symmetry makes the longitudinal coefficient, the charge on two faces for a force across them, zero in every direction. The strained cells' mesh, cutoff and step weren't tested, and aren't in these error bars. In Kelvin's form, which doubles the shear constants, the lowest eigenvalue of the elastic constants is 11.8 GPa.

## Polarisation

The point group 422 isn't polar, so there is no spontaneous polarisation.

## Second harmonics

At low frequency this point group forbids second harmonics.

The error bars are numerical, and rounded up. They leave out the functional's own error, which is usually the larger, and all effects of temperature.

These are this log's own runs. The modes and the unstrained crystal's tensors are from those of the earlier logs, whose wall times name their builds.

```
Our DFT code, r²SCAN+rVV10, the stress and forces of a strained cell: 28 atoms (P4_322 at rest), 4×4×3 k-points, 500 eV, 18 s (median of 12 runs) on one NVIDIA H100 GPU
```

## Limits

All values are at 0 K, for a single domain.
